# Phonons of Au2O3 in DFT: KV12Ag2Au9O36

Calculated with VASP (r²SCAN+rVV10) and phonopy.

## The displacements

| Run | Atom | Displacement (Å) | Energy above the undisplaced cell (meV) | Restoring force over displacement (eV/Å²) | Electronic steps |
| --- | --- | --- | --- | --- | --- |
| 1 | O 1 | −0.0093 −0.0113 0.0136 | 3.83 | 17.855 | 10 |
| 2 | O 1 | −0.0200 0.0000 0.0000 | 4.06 | 18.933 | 10 |
| 3 | O 17 | −0.0200 0.0000 0.0000 | 3.57 | 16.423 | 10 |
| 4 | O 17 | −0.0093 −0.0113 0.0136 | 3.26 | 14.596 | 10 |
| 5 | O 17 | 0.0093 0.0113 0.0136 | 3.29 | 14.910 | 10 |
| 6 | Au 49 | −0.0200 0.0000 0.0000 | 6.75 | 32.278 | 10 |
| 7 | Au 49 | −0.0093 −0.0113 0.0136 | 2.75 | 12.603 | 10 |
| 8 | Au 49 | 0.0093 0.0113 0.0136 | 7.71 | 37.200 | 10 |
| 9 | O 1 | 0.0093 0.0113 −0.0136 | 3.55 | 16.330 | 10 |
| 10 | O 17 | 0.0200 0.0000 0.0000 | 3.51 | 16.200 | 10 |
| 11 | O 17 | 0.0093 0.0113 −0.0136 | 3.28 | 15.337 | 9 |
| 12 | O 17 | −0.0093 −0.0113 −0.0136 | 3.37 | 15.674 | 10 |
| 13 | Au 49 | 0.0200 0.0000 0.0000 | 6.63 | 31.766 | 10 |
| 14 | Au 49 | 0.0093 0.0113 −0.0136 | 2.84 | 12.584 | 10 |
| 15 | Au 49 | −0.0093 −0.0113 −0.0136 | 7.87 | 37.845 | 10 |
| 16 | O 1 | 0.0200 0.0000 0.0000 | 4.06 | 18.933 | 10 |

## The run that the report quotes

```
DAV:   4    -0.187132177832E+04    0.39937E-02   -0.18161E-02 15040   0.968E-01    0.326E-01
DAV:   5    -0.187132110826E+04    0.67007E-03   -0.60552E-03 14776   0.341E-01    0.192E-01
DAV:   6    -0.187132112282E+04   -0.14568E-04   -0.14782E-03 16208   0.140E-01    0.935E-02
DAV:   7    -0.187132114562E+04   -0.22795E-04   -0.14830E-04 14480   0.552E-02    0.388E-02
DAV:   8    -0.187132116915E+04   -0.23531E-04   -0.33773E-05 12216   0.321E-02    0.187E-02
DAV:   9    -0.187132117185E+04   -0.26967E-05   -0.26771E-06  5904   0.125E-02    0.746E-03
DAV:  10    -0.187132117152E+04    0.33106E-06   -0.10948E-06  5888   0.742E-03
   1 F= -.18713212E+04 E0= -.18713212E+04  d E =-.362405E-25
```

```
  FREE ENERGIE OF THE ION-ELECTRON SYSTEM (eV)
  ---------------------------------------------------
  free  energy   TOTEN  =     -1871.32117152 eV

  energy  without entropy=    -1871.32117152  energy(sigma->0) =    -1871.32117152
 POSITION                                       TOTAL-FORCE (eV/Angst)
 -----------------------------------------------------------------------------------
     -0.00000     -0.00000      3.58497        -0.190606     -0.056778     -0.137496
      0.00000     -0.00000      7.43088        -0.000124      0.000573     -0.004427
     -0.00000     -0.00000     11.27680        -0.000626     -0.000215     -0.001856
      0.00000     -0.00000     15.12271        -0.000693     -0.000316     -0.004124
     -5.26612     -0.00000      1.66201         0.003823      0.000023     -0.003131
     -5.26612     -0.00000      5.50793         0.002518     -0.000515     -0.001522
     -5.26612     -0.00000      9.35384         0.000086     -0.000317     -0.002983
     -5.26612     -0.00000     13.19975         0.000494     -0.000657     -0.003370
      2.63306      3.21241      8.39236        -0.001073      0.001836     -0.002317
     -2.63306     -3.21241      4.54645         0.000946      0.000902     -0.003923
     -2.63306     -3.21241      8.39236        -0.000684      0.000202     -0.002914
      2.63306      3.21241      4.54645         0.001620     -0.000832     -0.000541
     -2.63306      3.21241      6.46940         0.000175     -0.000090     -0.004035
     -2.63306      3.21241     10.31532        -0.002051     -0.001126     -0.003167
     -7.89918     -3.21241      6.46940         0.000478     -0.000946     -0.002175
     -7.89918     -3.21241     10.31532         0.003201     -0.000809     -0.005891
     -2.82720     -1.05725      2.39562         0.002072      0.000863     -0.001185
     -2.82720     -1.05725      6.24153         0.007977      0.002988     -0.001048
     -2.82720     -1.05725     10.08745         0.001721      0.000204     -0.002098
     -2.82720     -1.05725     13.93336        -0.005126     -0.004011     -0.001962
     -2.82720      5.36756      8.16449         0.000770      0.001189     -0.001991
     -8.09332     -1.05725      4.31857        -0.125920      0.087510      0.023563
     -8.09332     -1.05725      8.16449         0.000293     -0.000263     -0.001564
     -8.09332     -1.05725     12.01040         0.000694      0.000153     -0.001682
     -7.70505      1.05725      6.24153        -0.095964     -0.019300     -0.060088
     -7.70505      1.05725     10.08745        -0.000808     -0.001158     -0.001852
     -7.70505      1.05725     13.93336        -0.000660     -0.000406     -0.001962
     -7.70505      1.05725      2.39562        -0.002666     -0.003610      0.004422
     -2.43893      1.05725      4.31857         0.000740      0.003224     -0.002896
     -2.43893      1.05725      8.16449         0.000675      0.000089     -0.001431
     -2.43893      1.05725     12.01040        -0.001245     -0.000667     -0.001540
     -7.70505     -5.36756      8.16449        -0.001002     -0.001382     -0.001002
     -5.46026      4.26966      9.12597         0.000555      0.001800     -0.001363
    -10.72638     -2.15515      5.28006         0.003311     -0.002550     -0.002564
    -10.72638     -2.15515      9.12597         0.001248      0.000215     -0.002215
     -5.46026      4.26966      5.28006         0.005397      0.002329     -0.003621
     -0.19414      4.26966      7.20301        -0.000345     -0.000863     -0.001229
     -5.46026     -2.15515      3.35710         0.000610     -0.001728     -0.001098
     -5.46026     -2.15515      7.20301         0.004136     -0.002874     -0.000340
     -5.46026     -2.15515     11.04893         0.002110     -0.002849      0.000323
      0.19414      2.15515      5.28005        -0.128532      0.062064      0.006071
      0.19414      2.15515      9.12597        -0.001990      0.001115     -0.002196
     -5.07199     -4.26966      5.28005        -0.000125      0.001155     -0.001161
     -5.07199     -4.26966      9.12597        -0.000732     -0.000577     -0.000689
     -5.07199      2.15515      3.35710        -0.000878      0.000765     -0.002271
     -5.07199      2.15515      7.20301         0.000005     -0.000194     -0.001630
     -5.07199      2.15515     11.04892        -0.007382     -0.003132     -0.003361
    -10.33811     -4.26966      7.20301        -0.001180     -0.000804     -0.001909
     -9.15243      0.58624      4.82255         0.647370     -0.061193      0.171367
     -9.13243      0.58624      8.66846         0.006296     -0.001040      0.001385
     -9.13243      0.58624     12.51437         0.001423     -0.001165      0.003142
     -9.13243      0.58624      0.97663         0.006473     -0.000316      0.004052
     -3.86631      0.58624      2.89959        -0.002724     -0.001221      0.000524
     -3.86631      0.58624      6.74550        -0.003371     -0.000088      0.003738
     -3.86631      0.58624     10.59142         0.000001      0.001072      0.003851
     -3.86631      0.58624     14.43733        -0.000551     -0.001092      0.003344
     -1.39981     -0.58624      0.97663        -0.003381     -0.000210      0.001551
     -1.39981     -0.58624      4.82255        -0.068830     -0.027205      0.004928
     -1.39981     -0.58624      8.66846        -0.002858      0.000712      0.005367
     -1.39981     -0.58624     12.51437         0.000532      0.000535      0.000405
     -6.66594     -0.58624     14.43733        -0.001530      0.002964      0.003988
     -6.66594     -0.58624      2.89959        -0.024408      0.013346      0.015665
     -6.66594     -0.58624      6.74550        -0.023895      0.019539     -0.017186
     -6.66594     -0.58624     10.59142        -0.002323      0.003023      0.002520
      1.23325      3.79865      5.78402         0.026664      0.005405      0.003615
      1.23325      3.79865      9.62994        -0.000761     -0.001606      0.003798
     -4.03288     -2.62616      5.78402        -0.003945     -0.003046      0.003093
     -4.03288     -2.62616      9.62994         0.000706     -0.001447      0.001988
     -9.29900     -2.62616     11.55289        -0.003383     -0.000829      0.005999
     -4.03288      3.79865      7.70698        -0.001669     -0.002604      0.002134
     -9.29900     -2.62616      3.86107         0.026664     -0.006221      0.000367
     -9.29900     -2.62616      7.70698         0.000866      0.000299      0.003434
     -6.49937      2.62616      9.62994         0.000880     -0.000617      0.003781
    -11.76549     -3.79865      5.78402         0.001298     -0.001197      0.003805
    -11.76549     -3.79865      9.62994        -0.000768     -0.000999      0.004752
     -6.49937      2.62616      5.78402        -0.025362     -0.020166     -0.000347
     -1.23325      2.62616      7.70698        -0.000379      0.001486      0.007221
     -1.23325      2.62616     11.55289         0.000939      0.003317      0.003922
     -6.49937     -3.79865      7.70698         0.001165      0.003423      0.001521
     -1.23325      2.62616      3.86107        -0.026388      0.016908     -0.000284
 -----------------------------------------------------------------------------------
    total drift:                                0.000226      0.000480     -0.006371
```

## Frequencies at the wave vectors that the supercell holds, in THz

(0.250, −0.125, 0.375): 1.82 1.82 2.30 2.30 3.36 3.36 4.10 4.10 5.01 5.01 5.73 5.73 8.56 8.56 11.06 11.06 11.74 11.74 16.46 16.46 16.90 16.90 17.08 17.08 18.26 18.26 18.31 18.31 19.02 19.02

(0.000, 0.500, 0.500): 1.87 1.87 3.01 3.01 3.55 3.55 3.55 3.55 4.62 4.62 5.21 5.21 8.70 8.70 11.63 11.63 11.68 11.68 16.42 16.42 16.83 16.83 17.09 17.09 18.30 18.30 18.49 18.49 18.72 18.72

(0.250, 0.375, −0.125): 2.21 2.21 2.55 2.55 3.39 3.39 3.87 3.87 4.55 4.55 5.73 5.73 8.56 8.56 10.86 10.86 12.19 12.19 16.27 16.27 17.00 17.00 17.29 17.29 18.18 18.18 18.55 18.55 18.66 18.66

(0.500, −0.250, −0.250): 2.21 2.30 2.82 3.16 3.30 3.33 3.78 4.51 4.78 4.84 4.89 5.76 8.45 8.91 10.64 11.41 11.92 11.93 16.28 16.33 16.62 16.94 17.34 17.64 18.12 18.27 18.40 18.51 18.59 18.63

Further known sources of error: the phonons' missing dipole–dipole term.
